# A search for the first reaction for F2-1: CaCu5P4O16

Its self-consistent runs, the preliminary ones and those for corrections included. Energies and band edges depend on the program, functional, cutoff and k-points
| Program | Functional | Cutoff (eV) | Cell | Å³/atom | k-points | Energy (eV) | Pressure (GPa) | Largest force (eV/Å) |
| --- | --- | --- | --- | --- | --- | --- | --- | --- |
| VASP | r2scan+rvv10 (spin) | 500 | Cu3P2O8 | 10.890 | 26 | −117.58937 |  | 0.5190 |
| VASP | r2scan+rvv10 (spin) | 600 | Cu3P2O8 | 10.670 | 26 | −117.64246 | −0.038 | 0.0138 |
| VASP | r2scan+rvv10 (spin) | 600 | Cu3P2O8 | 10.670 | 76 | −117.64260 | −0.022 | 0.0144 |
| VASP | r2scan+rvv10 | 500 | Cu3P2O8 | 10.670 | 38 | −116.55848 |  | 0.3658 |
| VASP | r2scan+rvv10 (spin) | 500 | Cu3P2O8 | 10.670 | 38 | −117.64516 |  | 0.0185 |
| VASP | r2scan+rvv10 (spin) | 500 | Cu3P2O8 | 10.670 | 38 | −117.66843 |  | 0.0794 |
| VASP | r2scan+rvv10 (spin) | 500 | Cu6P4O16 | 10.670 | 22 | −235.34222 |  | 0.0918 |
| VASP | r2scan+rvv10 (spin) | 500 | Cu3P2O8 | 10.670 | 42 | −117.64555 |  | 0.0187 |
| VASP | r2scan+rvv10 (spin) | 500 | Cu6P4O16 | 10.670 | 20 | −235.30884 |  | 0.0985 |
| VASP | r2scan+rvv10 (spin) | 500 | Cu3P2O8 | 10.670 | 38 | −117.64598 |  | 0.0170 |
| VASP | r2scan+rvv10 (spin) | 600 | Cu3P2O8 | 10.670 | 76 | −117.66611 | 0.011 | 0.0824 |
| VASP | r2scan+rvv10 (spin) | 500 | Ca6Cu6P8O32 | 12.328 | 5 | −516.67561 |  | 0.5607 |
| VASP | r2scan+rvv10 (spin) | 600 | Ca6Cu6P8O32 | 12.021 | 4 | −516.92029 | 0.100 | 0.0188 |
| VASP | r2scan+rvv10 | 500 | Ca6Cu6P8O32 | 12.021 | 5 | −514.37500 |  | 0.4960 |
| VASP | r2scan+rvv10 (spin) | 500 | Ca6Cu6P8O32 | 12.021 | 5 | −516.86727 |  | 0.0380 |
| VASP | r2scan+rvv10 (spin) | 500 | Ca6Cu6P8O32 | 12.021 | 5 | −516.92081 |  | 0.1160 |
| VASP | r2scan+rvv10 (spin) | 500 | Ca6Cu6P8O32 | 12.021 | 5 | −516.86555 |  | 0.0350 |
| VASP | r2scan+rvv10 (spin) | 600 | Ca6Cu6P8O32 | 12.021 | 14 | −516.97612 | −0.027 | 0.1096 |
| VASP | r2scan+rvv10 (spin) | 500 | O10P2Cu5 | 11.495 | 14 | −153.10725 |  | 0.5840 |
| VASP | r2scan+rvv10 (spin) | 600 | O10P2Cu5 | 11.125 | 14 | −153.20528 | −0.020 | 0.0248 |
| VASP | r2scan+rvv10 (spin) | 600 | O10P2Cu5 | 11.125 | 76 | −153.20523 | −0.021 | 0.0242 |
| VASP | r2scan+rvv10 | 500 | O10P2Cu5 | 11.125 | 31 | −152.05312 |  | 0.3846 |
| VASP | r2scan+rvv10 (spin) | 500 | O10P2Cu5 | 11.125 | 31 | −153.21377 |  | 0.0293 |
| VASP | r2scan+rvv10 (spin) | 500 | O10P2Cu5 | 11.125 | 31 | −153.28994 |  | 0.1359 |
| VASP | r2scan+rvv10 (spin) | 500 | O10P2Cu5 | 11.125 | 31 | −153.28667 |  | 0.2342 |
| VASP | r2scan+rvv10 (spin) | 500 | O10P2Cu5 | 11.125 | 31 | −153.32194 |  | 0.2050 |
| VASP | r2scan+rvv10 (spin) | 500 | O10P2Cu5 | 11.125 | 31 | −153.25912 |  | 0.1609 |
| VASP | r2scan+rvv10 (spin) | 500 | O20P4Cu10 | 11.125 | 16 | −306.66279 |  | 0.1964 |
| VASP | r2scan+rvv10 (spin) | 500 | O10P2Cu5 | 11.125 | 31 | −153.21227 |  | 0.0300 |
| VASP | r2scan+rvv10 (spin) | 600 | O10P2Cu5 | 11.100 | 10 | −153.32504 | −0.001 | 0.0166 |
| VASP | r2scan+rvv10 (spin) | 600 | O20P4Cu10 | 11.126 | 5 | −306.67096 | 0.039 | 0.0144 |
| VASP | r2scan+rvv10 (spin) | 500 | Ca4Cu4P8O28 | 11.849 | 6 | −429.49729 |  | 0.3191 |
| VASP | r2scan+rvv10 (spin) | 600 | Ca4Cu4P8O28 | 11.529 | 4 | −429.68714 | 0.140 | 0.0249 |
| VASP | r2scan+rvv10 | 500 | Ca4Cu4P8O28 | 11.529 | 6 | −427.51275 |  | 0.2536 |
| VASP | r2scan+rvv10 (spin) | 500 | Ca4Cu4P8O28 | 11.529 | 6 | −429.62881 |  | 0.0403 |
| VASP | r2scan+rvv10 (spin) | 500 | Ca4Cu4P8O28 | 11.529 | 6 | −429.62959 |  | 0.0361 |
| VASP | r2scan+rvv10 (spin) | 500 | Ca4Cu4P8O28 | 11.529 | 6 | −429.63223 |  | 0.0359 |
| VASP | r2scan+rvv10 (spin) | 600 | Ca4Cu4P8O28 | 11.529 | 17 | −429.69201 | 0.072 | 0.0276 |
| VASP | r2scan+rvv10 (spin) | 500 | H24O12 | 7.553 | 6 | −189.25167 |  | 0.1471 |
| VASP | r2scan+rvv10 | 600 | H24O12 | 7.623 | 6 | −189.36404 | 0.038 | 0.0118 |
| VASP | r2scan+rvv10 | 600 | H24O12 | 7.623 | 16 | −189.36341 | −0.243 | 0.0126 |
| VASP | r2scan+rvv10 (spin) | 500 | Cu8H4P4O20 | 11.097 | 8 | −302.37823 |  | 0.5816 |
| VASP | r2scan+rvv10 (spin) | 600 | Cu8H4P4O20 | 10.911 | 8 | −302.52792 | 0.025 | 0.0095 |
| VASP | r2scan+rvv10 (spin) | 600 | Cu8H4P4O20 | 10.911 | 22 | −302.53138 | −0.008 | 0.0116 |
| VASP | r2scan+rvv10 | 500 | Cu8H4P4O20 | 10.911 | 10 | −299.90843 |  | 0.6493 |
| VASP | r2scan+rvv10 (spin) | 500 | Cu8H4P4O20 | 10.911 | 10 | −302.54088 |  | 0.0707 |
| VASP | r2scan+rvv10 (spin) | 500 | Cu8H4P4O20 | 10.911 | 10 | −302.65120 |  | 0.2244 |
| VASP | r2scan+rvv10 (spin) | 500 | Cu8H4P4O20 | 10.911 | 11 | −302.61928 |  | 0.2163 |
| VASP | r2scan+rvv10 (spin) | 500 | Cu8H4P4O20 | 10.911 | 10 | −302.53872 |  | 0.0705 |
| VASP | r2scan+rvv10 (spin) | 500 | Cu8H4P4O20 | 10.911 | 10 | −302.66989 |  | 0.2184 |
| VASP | r2scan+rvv10 (spin) | 600 | Cu8H4P4O20 | 10.911 | 16 | −302.66115 | −0.056 | 0.1600 |
| VASP | r2scan+rvv10 (spin) | 500 | Cu6H6P6O24 | 11.691 | 6 | −345.75272 |  | 0.6385 |
| VASP | r2scan+rvv10 (spin) | 600 | Cu6H6P6O24 | 11.494 | 4 | −345.88814 | 0.066 | 0.0349 |
| VASP | r2scan+rvv10 | 500 | Cu6H6P6O24 | 11.494 | 6 | −343.13761 |  | 0.5570 |
| VASP | r2scan+rvv10 (spin) | 500 | Cu6H6P6O24 | 11.494 | 6 | −345.85192 |  | 0.0585 |
| VASP | r2scan+rvv10 (spin) | 500 | Cu6H6P6O24 | 11.494 | 6 | −345.84357 |  | 0.0577 |
| VASP | r2scan+rvv10 (spin) | 500 | Cu6H6P6O24 | 11.494 | 14 | −345.85299 |  | 0.1149 |
| VASP | r2scan+rvv10 (spin) | 600 | Cu6H6P6O24 | 11.494 | 28 | −345.89308 | 0.049 | 0.1085 |
| VASP | r2scan+rvv10 (spin) | 500 | Ca2H8P4O16 | 10.237 | 13 | −241.75419 |  | 0.2972 |
| VASP | r2scan+rvv10 | 600 | Ca2H8P4O16 | 9.731 | 7 | −241.95235 | 0.113 | 0.0330 |
| VASP | r2scan+rvv10 | 600 | Ca2H8P4O16 | 9.731 | 42 | −241.95312 | 0.030 | 0.0333 |
| VASP | r2scan+rvv10 (spin) | 500 | Ca4H4P4O16 | 11.111 | 14 | −261.85999 |  | 0.2215 |
| VASP | r2scan+rvv10 | 600 | Ca4H4P4O16 | 10.869 | 7 | −261.98147 | −0.050 | 0.0340 |
| VASP | r2scan+rvv10 | 600 | Ca4H4P4O16 | 10.869 | 42 | −261.98212 | −0.097 | 0.0338 |
